# Searches of neighbouring compositions: TaTi4NbVPS16Cl4

DFT here is VASP in r²SCAN+rVV10. “The potential” is a learned interatomic potential.

TaNbS4Cl4, as DFT relaxed it:
P1; a 6.236, b 6.365, c 18.703, α 88.8, β 87.5, γ 60.7
Ta 0.295 0.736 0.167
Ta 0.372 0.254 0.500
Ta 0.704 0.255 0.834
Nb 0.038 0.251 0.167
Nb 0.629 0.739 0.500
Nb 0.962 0.740 0.834
S 0.125 0.992 0.276
S 0.209 0.992 0.058
S 0.868 0.992 0.214
S 0.466 0.992 0.120
S 0.458 0.998 0.609
S 0.542 0.998 0.392
S 0.201 0.998 0.547
S 0.799 0.998 0.453
S 0.790 0.999 0.943
S 0.874 0.999 0.725
S 0.533 0.999 0.881
S 0.131 0.999 0.787
Cl 0.672 0.578 0.244
Cl 0.655 0.412 0.090
Cl 0.077 0.578 0.090
Cl 0.260 0.411 0.244
Cl 0.011 0.579 0.577
Cl 0.995 0.413 0.423
Cl 0.407 0.578 0.424
Cl 0.590 0.413 0.577
Cl 0.344 0.579 0.910
Cl 0.328 0.413 0.757
Cl 0.740 0.579 0.757
Cl 0.923 0.413 0.911
Ta has 8 S/Cl at 2.47–2.58 Å; Nb has 8 S/Cl at 2.48–2.61 Å; S–S contacts of 2.02 Å.

The relaxation of TaNbS4Cl4 on the coarser k-mesh, printed by the script:
step   energy/eV  volume/Å³  force/(eV/Å)  pressure/GPa  cycles
   1  -430.23077    635.574        0.1185         1.095      14
   2  -430.24746    648.345        0.1483         0.536      12
   3  -430.26395    646.674        0.0293         0.131      11

VASP's OSZICAR for TaNbS4Cl4, on the final 4×4×2 k-mesh:
       N       E                     dE             d eps       ncg     rms          rms(c)
DAV:   1    -0.432860914287E+03   -0.43286E+03   -0.12528E+01  7856   0.135E+01    0.677E+01
DAV:   2    -0.431018010973E+03    0.18429E+01   -0.69417E+00  8488   0.133E+01    0.379E+01
DAV:   3    -0.434113450622E+03   -0.30954E+01   -0.60844E+00  9160   0.137E+01    0.160E+01
DAV:   4    -0.429893979305E+03    0.42195E+01   -0.26573E+00  9328   0.113E+01    0.720E+00
DAV:   5    -0.430275243773E+03   -0.38126E+00   -0.95464E-01  7352   0.269E+00    0.440E+00
DAV:   6    -0.430271066611E+03    0.41772E-02   -0.12607E-01  8360   0.112E+00    0.144E+00
DAV:   7    -0.430259178966E+03    0.11888E-01   -0.57403E-02  9176   0.854E-01    0.829E-01
DAV:   8    -0.430260997035E+03   -0.18181E-02   -0.94807E-03  7696   0.278E-01    0.110E+00
DAV:   9    -0.430261034085E+03   -0.37050E-04   -0.45760E-04  9248   0.715E-02    0.126E+00
DAV:  10    -0.430261632752E+03   -0.59867E-03   -0.10232E-03  7752   0.983E-02    0.237E+00
DAV:  11    -0.430261315604E+03    0.31715E-03   -0.16497E-03  8216   0.165E-01    0.223E+00
DAV:  12    -0.430260941463E+03    0.37414E-03   -0.44847E-04  7968   0.600E-02    0.135E+00
DAV:  13    -0.430260892726E+03    0.48736E-04   -0.20506E-04  8656   0.470E-02    0.979E-01
DAV:  14    -0.430260867426E+03    0.25300E-04   -0.28310E-05  5480   0.187E-02    0.769E-01
DAV:  15    -0.430260840185E+03    0.27241E-04   -0.45035E-05  6880   0.185E-02    0.550E-01
DAV:  16    -0.430260833991E+03    0.61943E-05   -0.13004E-05  3624   0.125E-02
   1 F= -.43026083E+03 E0= -.43026083E+03  d E =-.911790E-12

TiVCl6, as DFT relaxed it:
P-1; a 6.058, b 6.770, c 10.357, α 104.8, β 90.0, γ 116.5
Ti 2i 0.250 0.999 0.401
V 2i 0.750 0.000 0.916
Cl 2i 0.452 0.767 0.387
Cl 2i 0.467 0.770 0.038
Cl 2i 0.025 0.247 0.793
Cl 2i 0.965 0.769 0.885
Cl 2i 0.953 0.768 0.536
Cl 2i 0.525 0.248 0.289
Ti has 6 Cl at 2.33–2.50 Å; V has 6 Cl at 2.36–2.41 Å.

The relaxation of TiVCl6 on the coarser k-mesh, printed by the script:
step   energy/eV  volume/Å³  force/(eV/Å)  pressure/GPa  cycles
   1  -159.64726    369.376        0.4483         0.221       5
   2   -159.6663    362.034         0.483          0.55      26
   3  -159.62215    369.251        0.6117        -0.165      17
   4  -159.75389    361.987         0.145         0.218      18
   5  -159.75289    366.407        0.1778        -0.032      14
   6  -159.74505    367.557        0.1929        -0.075      18
   7  -159.75877    363.732        0.0828         0.144      19
   8  -159.75791    365.414        0.1185         0.045      18
   9  -159.75602    365.801        0.1383         0.028      14
  10  -159.76132    364.092        0.0496         0.118      17
  11  -159.76166    364.557        0.0076         0.104      15

VASP's OSZICAR for TiVCl6, on the final 4×4×3 k-mesh:
       N       E                     dE             d eps       ncg     rms          rms(c)
DAV:   1     0.232809644640E+04    0.23281E+04   -0.61515E+04 10336   0.166E+03
DAV:   2     0.289750798823E+03   -0.20383E+04   -0.19414E+04 15872   0.964E+02
DAV:   3    -0.162295096524E+03   -0.45205E+03   -0.43485E+03 16848   0.497E+02
DAV:   4    -0.217271839601E+03   -0.54977E+02   -0.53989E+02 17376   0.207E+02
DAV:   5    -0.222213448232E+03   -0.49416E+01   -0.48181E+01 16792   0.614E+01
DAV:   6    -0.223128293738E+03   -0.91485E+00   -0.88669E+00 17064   0.229E+01    0.258E+01
DAV:   7    -0.161786402890E+03    0.61342E+02   -0.48714E+01 16224   0.659E+01    0.212E+01
DAV:   8    -0.159241404307E+03    0.25450E+01   -0.89868E+00 17392   0.255E+01    0.133E+01
DAV:   9    -0.160674137136E+03   -0.14327E+01   -0.13522E+01 17048   0.238E+01    0.297E+01
DAV:  10    -0.158874568651E+03    0.17996E+01   -0.42530E+00 16104   0.103E+01    0.145E+01
DAV:  11    -0.159419505127E+03   -0.54494E+00   -0.32231E+00 16648   0.159E+01    0.841E+00
DAV:  12    -0.160296468772E+03   -0.87696E+00   -0.20287E+00 17432   0.116E+01    0.117E+01
DAV:  13    -0.160074904476E+03    0.22156E+00   -0.20898E-01 16824   0.506E+00    0.104E+01
DAV:  14    -0.159790085832E+03    0.28482E+00   -0.22855E-01 17368   0.652E+00    0.833E+00
DAV:  15    -0.159594054018E+03    0.19603E+00   -0.18333E-01 17744   0.452E+00    0.590E+00
DAV:  16    -0.159610178706E+03   -0.16125E-01   -0.67952E-02 17112   0.177E+00    0.485E+00
DAV:  17    -0.159618497993E+03   -0.83193E-02   -0.10770E-02 17160   0.782E-01    0.453E+00
DAV:  18    -0.159618314404E+03    0.18359E-03   -0.32649E-03 17536   0.371E-01    0.430E+00
DAV:  19    -0.159634940897E+03   -0.16626E-01   -0.16854E-02 16648   0.870E-01    0.391E+00
DAV:  20    -0.159666320954E+03   -0.31380E-01   -0.21748E-02 17000   0.126E+00    0.362E+00
DAV:  21    -0.159684089667E+03   -0.17769E-01   -0.15466E-01 16912   0.197E+00    0.209E+00
DAV:  22    -0.159702591311E+03   -0.18502E-01   -0.87346E-03 16168   0.687E-01    0.216E+00
DAV:  23    -0.159706933587E+03   -0.43423E-02   -0.15791E-03 17392   0.324E-01    0.211E+00
DAV:  24    -0.159721029803E+03   -0.14096E-01   -0.25669E-02 16920   0.874E-01    0.164E+00
DAV:  25    -0.159738741785E+03   -0.17712E-01   -0.50653E-02 17016   0.122E+00    0.104E+00
DAV:  26    -0.159743398065E+03   -0.46563E-02   -0.29108E-03 17240   0.416E-01    0.977E-01
DAV:  27    -0.159749086727E+03   -0.56887E-02   -0.33845E-03 16952   0.492E-01    0.872E-01
DAV:  28    -0.159757182573E+03   -0.80958E-02   -0.17596E-02 16952   0.982E-01    0.591E-01
DAV:  29    -0.159761149416E+03   -0.39668E-02   -0.11513E-02 17304   0.768E-01    0.375E-01
DAV:  30    -0.159762267211E+03   -0.11178E-02   -0.18322E-03 17520   0.334E-01    0.311E-01
DAV:  31    -0.159762469927E+03   -0.20272E-03   -0.63151E-04 15528   0.170E-01    0.252E-01
DAV:  32    -0.159762576285E+03   -0.10636E-03   -0.61488E-04 12256   0.134E-01    0.179E-01
DAV:  33    -0.159762714969E+03   -0.13868E-03   -0.72921E-04 15360   0.165E-01    0.126E-01
DAV:  34    -0.159762720356E+03   -0.53873E-05   -0.10216E-04 11000   0.786E-02    0.913E-02
DAV:  35    -0.159762726189E+03   -0.58330E-05   -0.99004E-05  9056   0.564E-02    0.652E-02
DAV:  36    -0.159762734979E+03   -0.87896E-05   -0.11087E-04 10864   0.541E-02    0.378E-02
DAV:  37    -0.159762742337E+03   -0.73574E-05   -0.90287E-05  9496   0.611E-02    0.216E-02
DAV:  38    -0.159762746096E+03   -0.37596E-05   -0.14081E-05  7304   0.414E-02
   1 F= -.15976275E+03 E0= -.15976275E+03  d E =-.110793E-26  mag=     6.0001

TaNbV2S10, as DFT relaxed it:
P-1; a 6.707, b 8.781, c 10.421, α 113.3, β 108.7, γ 90.0
Ta 2i 0.557 0.279 0.861
Nb 2i 0.055 0.276 0.863
V 2i 0.158 0.434 0.597
V 2i 0.685 0.436 0.592
S 2i 0.255 0.042 0.755
S 2i 0.307 0.489 0.866
S 2i 0.370 0.161 0.985
S 2i 0.422 0.243 0.592
S 2i 0.452 0.643 0.656
S 2i 0.750 0.041 0.754
S 2i 0.808 0.489 0.864
S 2i 0.864 0.159 0.983
S 2i 0.918 0.230 0.588
S 2i 0.955 0.653 0.658
Ta has 8 S at 2.48–2.61 Å; Nb has 8 S at 2.50–2.62 Å; V has 6 S at 2.25–2.53 Å; S–S contacts of 2.06 Å.

The relaxation of TaNbV2S10 on the coarser k-mesh, printed by the script:
step   energy/eV  volume/Å³  force/(eV/Å)  pressure/GPa  cycles
   1  -401.38459    511.294        1.1073         2.284      51
   2  -401.46624    521.571        1.0138         1.514      17
   3  -401.70197    522.752        0.7003         0.277      18
   4  -401.77194    527.519        0.4729        -0.132      17
   5  -401.76551    531.128        0.5508         -0.05      18
   6  -401.80499    528.072        0.0312         0.091      17

VASP's OSZICAR for TaNbV2S10, on the final 5×4×4 k-mesh:
       N       E                     dE             d eps       ncg     rms          rms(c)
DAV:   1     0.367277759940E+04    0.36728E+04   -0.10541E+05 28184   0.169E+03
DAV:   2     0.353544907030E+03   -0.33192E+04   -0.31429E+04 38728   0.831E+02
DAV:   3    -0.385514591749E+03   -0.73906E+03   -0.69587E+03 45412   0.461E+02
DAV:   4    -0.494832975921E+03   -0.10932E+03   -0.10517E+03 47568   0.223E+02
DAV:   5    -0.508983724485E+03   -0.14151E+02   -0.13701E+02 48368   0.759E+01
DAV:   6    -0.511438141828E+03   -0.24544E+01   -0.23631E+01 48960   0.274E+01    0.133E+02
DAV:   7    -0.404481202750E+03    0.10696E+03   -0.70521E+01 44232   0.708E+01    0.542E+01
DAV:   8    -0.399854146444E+03    0.46271E+01   -0.31511E+01 45560   0.255E+01    0.349E+01
DAV:   9    -0.401708385467E+03   -0.18542E+01   -0.13768E+01 47000   0.237E+01    0.260E+01
DAV:  10    -0.401733769560E+03   -0.25384E-01   -0.44959E+00 46648   0.195E+01    0.168E+01
DAV:  11    -0.401795495688E+03   -0.61726E-01   -0.23104E+00 45896   0.128E+01    0.535E+00
DAV:  12    -0.401811806389E+03   -0.16311E-01   -0.60448E-01 45576   0.406E+00    0.531E+00
DAV:  13    -0.401814911251E+03   -0.31049E-02   -0.18873E-01 46328   0.264E+00    0.336E+00
DAV:  14    -0.401826594971E+03   -0.11684E-01   -0.79388E-02 45408   0.122E+00    0.138E+00
DAV:  15    -0.401826179900E+03    0.41507E-03   -0.19644E-02 44640   0.786E-01    0.859E-01
DAV:  16    -0.401827179605E+03   -0.99971E-03   -0.12275E-02 47520   0.627E-01    0.232E-01
DAV:  17    -0.401827772714E+03   -0.59311E-03   -0.24825E-03 46840   0.323E-01    0.302E-01
DAV:  18    -0.401827924757E+03   -0.15204E-03   -0.46350E-04 43400   0.110E-01    0.257E-01
DAV:  19    -0.401827911171E+03    0.13586E-04   -0.50181E-04 46992   0.171E-01    0.655E-02
DAV:  20    -0.401827933692E+03   -0.22521E-04   -0.14841E-04 39968   0.646E-02    0.384E-02
DAV:  21    -0.401827946879E+03   -0.13187E-04   -0.22566E-05 24712   0.476E-02    0.182E-02
DAV:  22    -0.401827953096E+03   -0.62167E-05   -0.15258E-05 23808   0.298E-02
   1 F= -.40182795E+03 E0= -.40181858E+03  d E =-.187393E-01  mag=     6.0330

TaVS5, as DFT relaxed it:
P21/m; a 8.747, b 3.362, c 9.891, α 90.0, β 115.2, γ 90.0
Ta 2e 0.224 0.750 0.639
V 2e 0.067 0.250 0.906
S 2e 0.460 0.250 0.748
S 2e 0.851 0.750 0.842
S 2e 0.339 0.250 0.517
S 2e 0.012 0.250 0.635
S 2e 0.265 0.750 0.910
Ta has 8 S at 2.49–2.61 Å; V has 6 S at 2.28–2.52 Å; S–S contacts of 2.07 Å.

The relaxation of TaVS5 on the coarser k-mesh, printed by the script:
step   energy/eV  volume/Å³  force/(eV/Å)  pressure/GPa  cycles
   1   -225.3509    255.684        1.1605         2.219      29
   2  -225.38876    260.823        1.0828         1.438      15
   3  -225.50846    260.796         0.508         0.319      14
   4  -225.53542    263.111        0.0587         0.034      14
   5  -225.53606    263.076        0.0114         0.118      13

VASP's OSZICAR for TaVS5, on the final 10×4×4 k-mesh:
       N       E                     dE             d eps       ncg     rms          rms(c)
DAV:   1     0.166650000960E+04    0.16665E+04   -0.55025E+04 20472   0.167E+03
DAV:   2    -0.722371277111E+01   -0.16737E+04   -0.15920E+04 31792   0.774E+02
DAV:   3    -0.261858877952E+03   -0.25464E+03   -0.24522E+03 33130   0.321E+02
DAV:   4    -0.275092159031E+03   -0.13233E+02   -0.12855E+02 32456   0.655E+01
DAV:   5    -0.275729951369E+03   -0.63779E+00   -0.61715E+00 33088   0.198E+01
DAV:   6    -0.275779357518E+03   -0.49406E-01   -0.47722E-01 33000   0.357E+00    0.413E+01
DAV:   7    -0.226866787665E+03    0.48913E+02   -0.32999E+01 31632   0.662E+01    0.289E+01
DAV:   8    -0.224930046264E+03    0.19367E+01   -0.59566E+00 31136   0.151E+01    0.267E+01
DAV:   9    -0.225168032428E+03   -0.23799E+00   -0.44093E+00 32802   0.138E+01    0.157E+01
DAV:  10    -0.225794129574E+03   -0.62610E+00   -0.22452E+00 32072   0.225E+01    0.749E+00
DAV:  11    -0.225612855755E+03    0.18127E+00   -0.15545E+00 33232   0.156E+01    0.339E+00
DAV:  12    -0.225552767650E+03    0.60088E-01   -0.26085E-01 32040   0.937E+00    0.167E+00
DAV:  13    -0.225576969512E+03   -0.24202E-01   -0.10376E-01 32192   0.249E+00    0.164E+00
DAV:  14    -0.225560438364E+03    0.16531E-01   -0.77576E-02 32320   0.448E+00    0.735E-01
DAV:  15    -0.225558398978E+03    0.20394E-02   -0.12356E-02 32280   0.133E+00    0.564E-01
DAV:  16    -0.225558781623E+03   -0.38265E-03   -0.23058E-03 32144   0.273E-01    0.341E-01
DAV:  17    -0.225558849104E+03   -0.67481E-04   -0.83452E-04 34120   0.420E-01    0.123E-01
DAV:  18    -0.225558893605E+03   -0.44501E-04   -0.22929E-04 30336   0.129E-01    0.461E-02
DAV:  19    -0.225558876097E+03    0.17508E-04   -0.63364E-05 29520   0.695E-02    0.260E-02
DAV:  20    -0.225558877848E+03   -0.17512E-05   -0.87962E-06 14664   0.325E-02
   1 F= -.22555888E+03 E0= -.22555082E+03  d E =-.161071E-01  mag=     3.1700

TaS2Cl2, as DFT relaxed it:
C2/m; a 6.218, b 11.082, c 6.655, α 90.0, β 110.5, γ 90.0
Ta 4g 0.500 0.372 0.000
S 4i 0.150 0.000 0.327
S 4i 0.653 0.000 0.860
Cl 8j 0.278 0.291 0.230
Ta has 8 S/Cl at 2.48–2.59 Å; S–S contacts of 2.02 Å.

The relaxation of TaS2Cl2 on the coarser k-mesh, printed by the script:
step   energy/eV  volume/Å³  force/(eV/Å)  pressure/GPa  cycles
   1  -167.82231    234.269        0.1385        -1.136       9
   2  -167.85399    229.594         0.152        -0.967      10
   3  -167.88936    223.553        0.1609        -0.682      10
   4  -167.91391    217.018        0.1377        -0.141      10
   5  -167.91765     214.06         0.027         0.206      11
   6  -167.91788    214.696        0.0029         0.086      12

VASP's OSZICAR for TaS2Cl2, on the final 5×4×4 k-mesh:
       N       E                     dE             d eps       ncg     rms          rms(c)
DAV:   1    -0.167922965642E+03   -0.16792E+03   -0.30107E+00  4524   0.107E+01    0.464E+01
DAV:   2    -0.167917554509E+03    0.54111E-02   -0.73438E-02  5576   0.134E+00    0.292E+01
DAV:   3    -0.167918375046E+03   -0.82054E-03   -0.40429E-02  5282   0.109E+00    0.976E-01
DAV:   4    -0.167917186579E+03    0.11885E-02   -0.82933E-03  5248   0.405E-01    0.362E-01
DAV:   5    -0.167916700502E+03    0.48608E-03   -0.27120E-03  5264   0.222E-01    0.177E-01
DAV:   6    -0.167916737506E+03   -0.37004E-04   -0.51312E-04  5106   0.911E-02    0.525E-02
DAV:   7    -0.167916727714E+03    0.97914E-05   -0.22947E-05  5006   0.242E-02    0.174E-02
DAV:   8    -0.167916723828E+03    0.38860E-05   -0.15794E-05  4556   0.160E-02    0.579E-03
DAV:   9    -0.167916723853E+03   -0.24897E-07   -0.17725E-06  2892   0.554E-03
   1 F= -.16791672E+03 E0= -.16791672E+03  d E =-.439941E-54

TaS3, as DFT relaxed it:
C2/m; a 20.023, b 3.349, c 15.162, α 90.0, β 112.2, γ 90.0
Ta 4i 0.849 0.500 0.049
Ta 4i 0.151 0.500 0.451
Ta 4i 0.328 0.500 0.788
S 4i 0.274 0.500 0.932
S 4i 0.950 0.000 0.109
S 4i 0.121 0.000 0.554
S 4i 0.231 0.000 0.740
S 4i 0.881 0.000 0.184
S 4i 0.397 0.000 0.915
S 4i 0.726 0.500 0.408
S 4i 0.050 0.000 0.411
S 4i 0.897 0.500 0.731
Ta has 8 S at 2.45–2.77 Å; S–S contacts of 2.08–2.10 Å.

The relaxation of TaS3 on the coarser k-mesh, printed by the script:
step   energy/eV  volume/Å³  force/(eV/Å)  pressure/GPa  cycles
   1  -468.04215    507.159        0.1912        -1.325      10
   2  -468.12989    497.056        0.1981        -1.105      13
   3  -468.23226    484.414        0.1434        -0.645      13
   4  -468.28639    471.464        0.0836         0.012      13
   5  -468.28826    470.982        0.0222         0.127      13
   6  -468.31046    470.982        0.0929         0.137      11
   7  -468.29012    480.448        0.0783        -0.481      13
   8  -468.31224    470.497        0.0209         0.101      12

VASP's OSZICAR for TaS3, on the final 10×4×3 k-mesh:
       N       E                     dE             d eps       ncg     rms          rms(c)
DAV:   1    -0.468491648504E+03   -0.46849E+03   -0.87863E+00 16600   0.125E+01    0.810E+01
DAV:   2    -0.468338505111E+03    0.15314E+00   -0.13560E+00 19230   0.373E+00    0.530E+01
DAV:   3    -0.468755510675E+03   -0.41701E+00   -0.26859E+00 22240   0.409E+00    0.403E+00
DAV:   4    -0.468295834593E+03    0.45968E+00   -0.17112E+00 22604   0.343E+00    0.919E-01
DAV:   5    -0.468320163890E+03   -0.24329E-01   -0.15024E-01 17520   0.103E+00    0.125E+00
DAV:   6    -0.468320351971E+03   -0.18808E-03   -0.28612E-02 18054   0.410E-01    0.365E-01
DAV:   7    -0.468320525622E+03   -0.17365E-03   -0.40578E-03 19232   0.159E-01    0.298E-01
DAV:   8    -0.468320535132E+03   -0.95099E-05   -0.12445E-03 19582   0.104E-01    0.119E-01
DAV:   9    -0.468320481451E+03    0.53681E-04   -0.24229E-04 16976   0.495E-02    0.154E-01
DAV:  10    -0.468320491605E+03   -0.10154E-04   -0.48323E-05 17352   0.183E-02    0.422E-02
DAV:  11    -0.468320491497E+03    0.10808E-06   -0.41322E-06  9512   0.532E-03
   1 F= -.46832049E+03 E0= -.46831223E+03  d E =-.165316E-01

VS4, as DFT relaxed it:
C2/c; a 12.692, b 10.418, c 6.784, α 90.0, β 112.2, γ 90.0
V 8f 0.135 0.751 0.885
S 8f 0.253 0.433 0.453
S 8f 0.724 0.697 0.750
S 8f 0.012 0.345 0.028
S 8f 0.032 0.847 0.547
V has 8 S at 2.37–2.54 Å; V–V contacts of 2.74 Å; S–S contacts of 2.02–2.03 Å.

The relaxation of VS4 on the coarser k-mesh, printed by the script:
step   energy/eV  volume/Å³  force/(eV/Å)  pressure/GPa  cycles
   1  -200.95748    467.033         0.202        -0.686      12
   2  -201.02854    457.738        0.2001        -0.581      12
   3  -201.12342    442.341        0.1995        -0.319      11
   4  -201.18889    428.595        0.1479        -0.102      11
   5  -201.21197    414.153        0.0618         0.282      11
   6  -201.21304    415.941        0.0261          0.06      11
   7  -201.21429    416.163        0.0122         0.051      10
   8  -201.21395    415.331        0.0097         0.115      11

VASP's OSZICAR for VS4, on the final 4×3×3 k-mesh:
       N       E                     dE             d eps       ncg     rms          rms(c)
DAV:   1    -0.201217499039E+03   -0.20122E+03   -0.43726E+00  4480   0.100E+01    0.307E+00
DAV:   2    -0.201254187177E+03   -0.36688E-01   -0.28570E-01  5368   0.796E+00    0.291E+00
DAV:   3    -0.201213418582E+03    0.40769E-01   -0.92201E-02  5064   0.542E+00    0.203E+00
DAV:   4    -0.201216962586E+03   -0.35440E-02   -0.41391E-02  4856   0.997E-01    0.291E-01
DAV:   5    -0.201216279324E+03    0.68326E-03   -0.46014E-03  4864   0.616E-01    0.139E-01
DAV:   6    -0.201216307933E+03   -0.28609E-04   -0.68800E-04  5168   0.186E-01    0.770E-02
DAV:   7    -0.201216288932E+03    0.19001E-04   -0.66178E-05  3616   0.691E-02    0.205E-02
DAV:   8    -0.201216292999E+03   -0.40664E-05   -0.89243E-06  2672   0.377E-02
   1 F= -.20121629E+03 E0= -.20121629E+03  d E =-.289069E-47

TaCl5, as DFT relaxed it:
P-1; a 6.129, b 6.711, c 9.119, α 108.9, β 90.8, γ 116.1
Ta 2i 0.394 0.279 0.278
Cl 2i 0.743 0.682 0.456
Cl 2i 0.621 0.120 0.353
Cl 2i 0.575 0.314 0.067
Cl 2i 0.193 0.492 0.253
Cl 2i 0.052 0.921 0.168
Ta has 6 Cl at 2.26–2.55 Å.

The relaxation of TaCl5 on the coarser k-mesh, printed by the script:
step   energy/eV  volume/Å³  force/(eV/Å)  pressure/GPa  cycles
   1  -178.34228    349.768        0.0552        -0.689       9
   2   -178.3754    342.818        0.0504        -0.589      10
   3  -178.44596    325.016         0.042        -0.268      12
   4  -178.46386    310.787        0.0169          0.16      12
   5  -178.46465    313.237        0.0111         0.057      10

VASP's OSZICAR for TaCl5, on the final 4×4×3 k-mesh:
       N       E                     dE             d eps       ncg     rms          rms(c)
DAV:   1    -0.178585483688E+03   -0.17859E+03   -0.29843E+00  3389   0.106E+01    0.518E+01
DAV:   2    -0.178460239307E+03    0.12524E+00   -0.17093E-01  4055   0.239E+00    0.317E+01
DAV:   3    -0.178479926073E+03   -0.19687E-01   -0.61863E-02  3830   0.142E+00    0.372E+00
DAV:   4    -0.178465433291E+03    0.14493E-01   -0.19956E-02  3967   0.755E-01    0.442E-01
DAV:   5    -0.178465847853E+03   -0.41456E-03   -0.53670E-03  3952   0.303E-01    0.307E-01
DAV:   6    -0.178465890996E+03   -0.43144E-04   -0.69413E-04  4079   0.102E-01    0.899E-02
DAV:   7    -0.178465853964E+03    0.37033E-04   -0.56385E-05  4280   0.360E-02    0.732E-02
DAV:   8    -0.178465846618E+03    0.73455E-05   -0.51601E-05  3704   0.255E-02    0.192E-02
DAV:   9    -0.178465845483E+03    0.11354E-05   -0.32014E-06  2392   0.769E-03
   1 F= -.17846585E+03 E0= -.17846585E+03  d E =-.101226E-15

S, as DFT relaxed it:
Fddd (origin choice 1); a 10.340, b 12.677, c 24.395, α 90.0, β 90.0, γ 90.0
S 32h 0.730 0.671 0.824
S 32h 0.081 0.141 0.878
S 32h 0.159 0.091 0.951
S 32h 0.660 0.215 0.505
S–S contacts of 2.05–2.06 Å.

The relaxation of S on the coarser k-mesh, printed by the script:
step   energy/eV  volume/Å³  force/(eV/Å)  pressure/GPa  cycles
   1  -249.81132    952.015        0.0901        -0.701       8
   2  -249.91487    933.099        0.0936        -0.644       9
   3  -250.08142    902.267        0.0889        -0.557      10
   4  -250.23432    870.723        0.0766        -0.419       9
   5  -250.34885    839.853        0.0653        -0.227       9
   6  -250.40519    812.418        0.0422        -0.004       9
   7  -250.41202    799.445        0.0043         0.098       9

VASP's OSZICAR for S, on the final 5×5×3 k-mesh:
       N       E                     dE             d eps       ncg     rms          rms(c)
DAV:   1    -0.250441303280E+03   -0.25044E+03   -0.55577E+00  6648   0.713E+00    0.424E+00
DAV:   2    -0.250413966860E+03    0.27336E-01   -0.17685E-01  7520   0.123E+00    0.279E+00
DAV:   3    -0.250413374279E+03    0.59258E-03   -0.94283E-02  7328   0.708E-01    0.255E-01
DAV:   4    -0.250411874957E+03    0.14993E-02   -0.15250E-02  6736   0.295E-01    0.192E-01
DAV:   5    -0.250411913530E+03   -0.38572E-04   -0.11652E-03  8142   0.809E-02    0.122E-01
DAV:   6    -0.250411913803E+03   -0.27286E-06   -0.12428E-04  7336   0.294E-02    0.391E-02
DAV:   7    -0.250411929038E+03   -0.15235E-04   -0.30852E-05  5664   0.152E-02    0.147E-02
DAV:   8    -0.250411927603E+03    0.14352E-05   -0.47881E-06  3648   0.653E-03
   1 F= -.25041193E+03 E0= -.25041193E+03  d E =-.283845E-12

The lowest states of the two searches for TaVS5, in the potential:
group  atoms  Å³/atom  meV/atom
P21/m     14    18.26       0.0
P21/m     14    18.26       0.0
Cm        28    18.48       3.1
P1        28    18.48       3.2
P1        28    18.48       3.2
Cm        28    18.49       3.4
P1        28    18.48       3.4
Pm        28    18.47       3.5
Cm        28    18.48       3.6
Pm        28    18.49       3.8
Cm        28    18.51       4.2
Pm        28    18.41       8.6

The lowest of them:
P21/m; a 8.675, b 3.315, c 9.760, α 90.0, β 114.4, γ 90.0
Ta 2e 0.223 0.250 0.638
V 2e 0.053 0.750 0.905
S 2e 0.459 0.750 0.748
S 2e 0.843 0.250 0.837
S 2e 0.342 0.750 0.516
S 2e 0.009 0.750 0.635
S 2e 0.259 0.250 0.911
Ta has 8 S at 2.48–2.60 Å; V has 6 S at 2.30–2.50 Å; S–S contacts of 2.07 Å; V–V contacts of 2.91 Å.

The lowest states of the two searches for TaTiS5, in the potential:
group  atoms  Å³/atom  meV/atom
P-1       42    18.95       0.0
P1        42    18.95       0.9
P1        42    18.95       0.9
P21/c     28    18.98       1.1
P21/c     28    18.98       1.1
P1        42    18.95       1.3
P1        42    18.95       1.3
P1        42    18.95       1.3
P1        42    18.95       1.3
P1        42    18.94       1.5
P21/m     14    18.97       1.5
P21/m     14    18.98       1.5

The lowest of them:
P-1; a 8.680, b 10.136, c 10.539, α 71.4, β 66.3, γ 89.9
Ta 2i 0.724 0.961 0.865
Ta 2i 0.724 0.628 0.864
Ta 2i 0.558 0.540 0.593
Ti 2i 0.273 0.706 0.134
Ti 2i 0.586 0.882 0.596
Ti 2i 0.427 0.773 0.401
S 2i 0.485 0.871 0.131
S 2i 0.667 0.650 0.326
S 2i 0.512 0.794 0.867
S 2i 0.165 0.914 0.012
S 2i 0.842 0.755 0.983
S 2i 0.960 0.830 0.755
S 2i 0.224 0.613 0.410
S 2i 0.042 0.838 0.238
S 2i 0.777 0.055 0.591
S 2i 0.357 0.031 0.652
S 2i 0.486 0.541 0.133
S 2i 0.646 0.298 0.342
S 2i 0.165 0.579 0.012
S 2i 0.958 0.495 0.761
S 2i 0.223 0.285 0.412
Ta has 6 or 8 S at 2.42–2.60 Å; Ti has 6 or 8 S at 2.31–2.61 Å; S–S contacts of 2.05–2.06 Å.

The lowest states of the two searches for TiNbS5, in the potential:
group  atoms  Å³/atom  meV/atom
Cm        28    18.99       0.0
Cm        28    18.99       0.0
P21/m     14    18.97       0.3
P21/m     14    18.97       0.3
P-1       42    18.92       6.3
P1        42    18.95       6.5
P1        42    18.96       6.5
P1        42    18.96       6.7
P1        42    18.98       6.9
P1        42    18.97       6.9
P1        42    18.96       7.0
P1        42    18.96       7.2

The lowest of them:
Cm; a 19.885, b 6.721, c 8.754, α 90.0, β 114.6, γ 90.0
Ti 4b 0.576 0.750 0.080
Ti 2a 0.676 0.500 0.919
Ti 2a 0.676 0.000 0.921
Nb 2a 0.943 0.500 0.229
Nb 4b 0.808 0.272 0.775
Nb 2a 0.942 0.000 0.221
S 2a 0.809 0.500 0.999
S 4b 0.702 0.248 0.142
S 4b 0.941 0.256 0.012
S 2a 0.870 0.500 0.651
S 4b 0.881 0.247 0.339
S 4b 0.993 0.247 0.462
S 4b 0.667 0.254 0.717
S 2a 0.758 0.500 0.526
S 2a 0.582 0.000 0.283
S 2a 0.549 0.000 0.858
S 2a 0.809 0.000 0.980
S 2a 0.869 0.000 0.670
S 2a 0.757 0.000 0.551
S 2a 0.582 0.500 0.281
S 2a 0.548 0.500 0.860
Ti has 6 S at 2.33–2.49 Å; Nb has 8 S at 2.47–2.62 Å; S–S contacts of 2.03–2.04 Å; Nb–Nb contacts of 3.06 Å.

The lowest states of the two searches for TaNbV2S10, in the potential:
group  atoms  Å³/atom  meV/atom
P-1       28    18.26       0.0
P-1       28    18.27       0.0
Pm        14    18.26       0.1
Pm        14    18.26       0.1
Cm        28    18.51       2.8
Cm        28    18.50       3.0
Pm        28    18.52       3.1
P1        28    18.49       3.2
P1        28    18.50       3.2
P1        28    18.49       3.3
P1        28    18.50       3.4
P1        28    18.46       5.4

The lowest of them:
P-1; a 6.620, b 8.685, c 10.311, α 67.0, β 71.3, γ 90.0
Ta 2i 0.444 0.723 0.862
Nb 2i 0.944 0.723 0.862
V 2i 0.828 0.554 0.595
V 2i 0.326 0.555 0.595
S 2i 0.748 0.960 0.752
S 2i 0.692 0.508 0.864
S 2i 0.632 0.843 0.984
S 2i 0.580 0.759 0.589
S 2i 0.544 0.344 0.662
S 2i 0.249 0.960 0.752
S 2i 0.194 0.509 0.864
S 2i 0.134 0.843 0.984
S 2i 0.080 0.760 0.588
S 2i 0.044 0.343 0.662
Ta has 8 S at 2.48–2.59 Å; Nb has 8 S at 2.49–2.60 Å; V has 6 S at 2.29–2.49 Å; S–S contacts of 2.06 Å; V–V contacts of 2.91 Å.

The lowest states of the two searches for TiNb2VS10, in the potential:
group  atoms  Å³/atom  meV/atom
Pm        14    18.81       0.0
Pm        14    18.81       0.0
P21/m     28    18.80       0.0
P-1       28    18.74       0.9
P-1       28    18.73       1.0
P21/m     28    18.62       4.6
P21/m     28    18.62       4.8
P1        56    18.78       6.2
P1        56    18.78       9.4
P1        28    18.77      10.4
Cm        28    18.76      11.8
Cm        28    18.76      11.9

The lowest of them:
Pm; a 8.702, b 3.360, c 9.982, α 90.0, β 115.5, γ 90.0
Ti 1a 0.567 0.000 0.906
Nb 1a 0.275 0.000 0.361
Nb 1b 0.725 0.500 0.636
V 1b 0.431 0.500 0.104
S 1b 0.037 0.500 0.254
S 1a 0.963 0.000 0.744
S 1b 0.489 0.500 0.366
S 1a 0.510 0.000 0.631
S 1b 0.157 0.500 0.481
S 1a 0.843 0.000 0.517
S 1a 0.229 0.000 0.089
S 1b 0.772 0.500 0.909
S 1a 0.652 0.000 0.159
S 1b 0.351 0.500 0.842
Ti has 6 S at 2.30–2.57 Å; Nb has 8 S at 2.49–2.59 Å; V has 6 S at 2.39–2.44 Å; S–S contacts of 2.05 Å.

The lowest states of the two searches for TaS2Cl2, in the potential:
group  atoms  Å³/atom  meV/atom
C2/m      10    21.18       0.0
C2/m      10    21.18       0.0
P-1       20    21.39       1.1
Cmc21     20    21.40       1.5
P-1       10    21.61       2.1
P-1       10    21.61       2.1
C2/m      30    20.80       5.0
P-1       30    22.46      31.8
P1        30    21.25      39.3
P1        30    22.70      39.3
P-1       30    23.53      44.8
P1        10    22.62      51.9

The lowest of them:
C2/m; a 6.199, b 11.035, c 6.613, α 90.0, β 110.6, γ 90.0
Ta 4g 0.500 0.371 0.000
S 4i 0.149 0.000 0.328
S 4i 0.653 0.000 0.859
Cl 8j 0.276 0.291 0.231
Ta has 8 S/Cl at 2.47–2.58 Å; S–S contacts of 2.02 Å.

The lowest states of the two searches for TaNbS4Cl4, in the potential:
group  atoms  Å³/atom  meV/atom
C2        30    21.19       0.0
P1        30    21.18       0.0
C2        10    21.19       0.0
C2        10    21.19       0.0
P1        30    21.18       0.2
P1        30    21.19       0.3
P1        30    21.19       0.3
P-1       20    21.19       0.3
P-1       20    21.18       0.3
P-1       20    21.19       0.3
P2/c      20    21.18       1.2
P1        30    21.19       1.4

The lowest of them:
P1; a 6.213, b 6.333, c 18.553, α 88.8, β 87.5, γ 60.6
Ta 0.970 0.735 0.833
Ta 0.373 0.256 0.500
Ta 0.040 0.256 0.166
Nb 0.711 0.253 0.833
Nb 0.632 0.738 0.500
Nb 0.299 0.738 0.166
S 0.882 0.992 0.724
S 0.800 0.993 0.942
S 0.140 0.992 0.786
S 0.541 0.993 0.880
S 0.543 0.998 0.390
S 0.461 0.998 0.609
S 0.801 0.998 0.452
S 0.203 0.998 0.547
S 0.210 0.998 0.057
S 0.128 0.999 0.275
S 0.469 0.998 0.119
S 0.870 0.998 0.213
Cl 0.749 0.578 0.756
Cl 0.935 0.411 0.910
Cl 0.347 0.579 0.910
Cl 0.329 0.410 0.756
Cl 0.408 0.580 0.423
Cl 0.594 0.412 0.577
Cl 0.014 0.581 0.576
Cl 0.996 0.412 0.422
Cl 0.075 0.580 0.089
Cl 0.261 0.413 0.244
Cl 0.681 0.581 0.243
Cl 0.663 0.412 0.089
Ta has 8 S/Cl at 2.47–2.57 Å; Nb has 8 S/Cl at 2.48–2.59 Å; S–S contacts of 2.02 Å.

The lowest states of the two searches for TiVCl6, in the potential:
group  atoms  Å³/atom  meV/atom
P-1       16    23.09       0.0
C2        16    23.09       0.0
C2        16    23.09       0.0
P-1       32    23.10       0.1
P1        16    23.14       0.1
P-1       16    23.18       0.3
P1        16    23.18       0.3
P1        16    23.17       0.3
P1        24    23.12       0.3
P1        32    23.14       0.3
P1        16    23.16       0.4
P1        24    23.12       0.6

The lowest of them:
P-1; a 6.040, b 6.736, c 10.593, α 75.0, β 90.0, γ 63.5
Ti 2i 0.750 0.001 0.592
V 2i 0.250 0.000 0.080
Cl 2i 0.552 0.763 0.613
Cl 2i 0.540 0.767 0.965
Cl 2i 0.983 0.238 0.204
Cl 2i 0.042 0.766 0.112
Cl 2i 0.052 0.762 0.467
Cl 2i 0.483 0.240 0.717
Ti has 6 Cl at 2.36–2.49 Å; V has 6 Cl at 2.36–2.38 Å.

The lowest states of the two searches for TiVP2S6, in the potential:
group  atoms  Å³/atom  meV/atom
P-1       20    19.10       0.0
P-1       20    19.10       0.0
C2/m      20    19.11       0.1
C2/m      20    19.11       0.1
C2/m      20    19.14       0.1
C2/m      20    19.14       0.1
P-1       20    19.11       0.3
P1        20    19.06       0.4
P-1       20    19.13       0.4
P-1       20    19.14       0.4
C2/m      20    19.06       0.4
P-1       20    19.12       0.5

The lowest of them:
P-1; a 5.850, b 5.852, c 12.819, α 85.7, β 81.5, γ 61.7
Ti 2i 0.648 0.146 0.500
V 2i 0.162 0.161 0.000
P 2i 0.037 0.491 0.414
P 2i 0.471 0.502 0.085
S 2i 0.042 0.155 0.377
S 2i 0.787 0.172 0.127
S 2i 0.460 0.839 0.124
S 2i 0.385 0.498 0.378
S 2i 0.122 0.499 0.123
S 2i 0.720 0.823 0.371
Ti has 6 S at 2.45–2.61 Å; V has 6 S at 2.51–2.53 Å; P has 3 S at 2.03–2.06 Å; P–P contacts of 2.16–2.19 Å; Ti–Ti contacts of 2.95 Å.

The lowest states of the two searches for TaNbP2S12, in the potential:
group  atoms  Å³/atom  meV/atom
P1        16    22.62       0.0
P1        32    23.09       9.0
P-1       32    23.54      28.1
P1        32    23.55      28.3
P1        16    23.57      28.4
P1        16    23.93      30.7
P1        16    24.48      31.2
P1        16    26.13      31.7
P1        32    23.94      32.3
P1        32    23.30      33.6
P1        16    23.95      33.9
P1        16    25.16      34.3

The lowest of them:
P1; a 6.100, b 6.381, c 9.713, α 104.4, β 90.4, γ 98.3
Ta 0.773 0.899 0.930
Nb 0.725 0.602 0.570
P 0.292 0.878 0.043
P 0.205 0.623 0.455
S 0.484 0.252 0.487
S 0.850 0.535 0.774
S 0.014 0.249 0.012
S 0.645 0.967 0.727
S 0.558 0.113 0.122
S 0.050 0.880 0.542
S 0.330 0.478 0.618
S 0.013 0.812 0.141
S 0.939 0.388 0.376
S 0.448 0.621 0.958
S 0.166 0.020 0.880
S 0.482 0.689 0.357
Ta has 7 S at 2.28–2.72 Å; Nb has 6 S at 2.28–2.56 Å; P has 4 S at 1.99–2.21 Å; S–S contacts of 2.02–2.03 Å.
